# Ordering by a cluster expansion and Monte Carlo: Ru5W3O20

DFT here is VASP in r²SCAN+rVV10.

## The cells

The lattice of Ru5W3O20 (F1), in its primitive cell (Å, degrees and fractional coordinates), with the shared sites' fillings Ru 0.625, W 0.375
C222_1; a 4.467, b 4.667, c 7.589, α 72.1, β 90.0, γ 90.0
Ru/W 0.250 0.910 0.180
Ru/W 0.750 0.090 0.820
Ru/W 0.750 0.307 0.385
Ru/W 0.250 0.693 0.615
O 0.469 0.623 0.401
O 0.969 0.377 0.599
O 0.531 0.024 0.599
O 0.031 0.976 0.401
O 0.000 0.168 0.000
O 0.500 0.832 0.000
O 0.514 0.204 0.214
O 0.014 0.796 0.786
O 0.486 0.418 0.786
O 0.986 0.582 0.214

The last line of VASP's OSZICAR on the fine mesh, in eV for the primitive cell
F1-1, 28 atoms: 1 F= -.44460349E+03 E0= -.44459264E+03  d E =-.217063E-01  mag=     4.0000
O2, 28 atoms: 1 F= -.44445175E+03 E0= -.44445175E+03  d E =-.134418E-05  mag=     2.0000
F1-14, 56 atoms: 1 F= -.88879743E+03 E0= -.88879743E+03  d E =-.383046E-07  mag=     4.0000
O4, 28 atoms: 1 F= -.44437301E+03 E0= -.44437300E+03  d E =-.145771E-04  mag=     2.0000
O5, 28 atoms: 1 F= -.44431718E+03 E0= -.44431709E+03  d E =-.189088E-03  mag=     4.0000
F1-88, 56 atoms: 1 F= -.88856760E+03 E0= -.88856760E+03  d E =-.109832E-06  mag=     4.0000
O7, 28 atoms: 1 F= -.44428689E+03 E0= -.44428012E+03  d E =-.135262E-01  mag=     3.9706
O8, 28 atoms: 1 F= -.44410556E+03 E0= -.44409870E+03  d E =-.137097E-01  mag=     1.9993
O9, 28 atoms: 1 F= -.44397064E+03 E0= -.44395548E+03  d E =-.303154E-01  mag=     6.0022
O10, 28 atoms: 1 F= -.44396548E+03 E0= -.44395240E+03  d E =-.261650E-01  mag=     2.0024
O11, 28 atoms: 1 F= -.44395629E+03 E0= -.44393402E+03  d E =-.445384E-01  mag=     1.7605
O12, 28 atoms: 1 F= -.44387441E+03 E0= -.44386619E+03  d E =-.164435E-01  mag=     3.9634

Orderings in DFT, in meV per atom from the lowest. Those without an earlier name are named O with their rank
| Ordering | Atoms | Space group | Volume (Å³/atom) | Gap in r²SCAN+rVV10 (eV) | DFT | Predicted with it left out |
| --- | --- | --- | --- | --- | --- | --- |
| F1-1 | 28 | C2 | 10.90 | 0.000 | 0.00 | 5.65 |
| O2 | 28 | P1 | 10.84 | 0.068 | 5.03 | 5.98 |
| F1-14 | 56 | P1 | 10.86 | 0.197 | 6.93 | 5.46 |
| O4 | 28 | P1 | 10.84 | 0.084 | 7.84 | 8.24 |
| O5 | 28 | P1 | 10.88 | 0.072 | 9.84 | 9.21 |
| F1-88 | 56 | P1 | 10.84 | 0.183 | 11.03 | 11.49 |
| O7 | 28 | P1 | 10.89 | 0.029 | 11.16 | 13.90 |
| O8 | 28 | P1 | 10.87 | 0.000 | 17.64 | 9.35 |
| O9 | 28 | P1 | 10.89 | 0.000 | 22.76 | 26.86 |
| O10 | 28 | P1 | 10.86 | 0.000 | 22.87 | 20.54 |
| O11 | 28 | C2 | 10.78 | 0.000 | 23.52 | 19.42 |
| O12 | 28 | P1 | 10.82 | 0.000 | 25.94 | 25.52 |

## The lowest new orderings as DFT relaxed them

O2: a 4.705, b 7.562, c 8.989, α 90.0, β 89.8, γ 108.3
Ru 0.101 0.178 0.136
Ru 0.913 0.812 0.359
Ru 0.694 0.392 0.371
Ru 0.306 0.615 0.125
O 0.029 0.400 0.235
O 0.989 0.596 0.488
O 0.626 0.603 0.261
O 0.383 0.402 0.012
O 0.160 0.001 0.003
O 0.824 0.998 0.250
O 0.420 0.218 0.261
O 0.581 0.795 0.011
O 0.210 0.791 0.236
O 0.793 0.208 0.496
W 0.076 0.168 0.613
Ru 0.899 0.818 0.887
W 0.688 0.371 0.878
W 0.317 0.630 0.625
O 0.018 0.404 0.738
O 0.966 0.598 0.984
O 0.614 0.596 0.768
O 0.373 0.401 0.525
O 0.171 0.004 0.495
O 0.850 0.007 0.751
O 0.419 0.215 0.757
O 0.587 0.787 0.508
O 0.208 0.788 0.745
O 0.791 0.212 0.996
Energy 5.03 meV per atom.

O4: a 4.702, b 8.765, c 8.809, α 61.5, β 74.7, γ 74.9
Ru 0.102 0.795 0.015
Ru 0.925 0.203 0.975
W 0.683 0.437 0.193
W 0.317 0.555 0.814
O 0.390 0.561 0.030
O 0.631 0.220 0.183
O 0.985 0.438 0.968
O 0.030 0.782 0.813
O 0.827 0.998 0.000
O 0.165 0.756 0.247
O 0.794 0.639 0.147
O 0.202 0.600 0.615
O 0.581 0.359 0.851
O 0.416 0.403 0.388
Ru 0.083 0.270 0.548
W 0.907 0.720 0.446
Ru 0.693 0.933 0.681
Ru 0.300 0.072 0.319
O 0.373 0.065 0.535
O 0.617 0.711 0.688
O 0.973 0.929 0.468
O 0.011 0.290 0.315
O 0.841 0.502 0.504
O 0.162 0.245 0.755
O 0.792 0.133 0.660
O 0.204 0.099 0.119
O 0.585 0.857 0.350
O 0.417 0.908 0.881
Energy 7.84 meV per atom.

O5: a 4.689, b 7.601, c 8.971, α 90.4, β 89.5, γ 107.7
W 0.090 0.172 0.141
Ru 0.906 0.808 0.381
Ru 0.699 0.392 0.379
Ru 0.307 0.614 0.129
O 0.027 0.397 0.233
O 0.976 0.602 0.492
O 0.623 0.596 0.263
O 0.387 0.401 0.015
O 0.158 0.003 0.002
O 0.831 0.005 0.252
O 0.413 0.207 0.256
O 0.584 0.789 0.006
O 0.196 0.783 0.246
O 0.793 0.217 0.493
Ru 0.092 0.186 0.610
W 0.906 0.828 0.869
W 0.692 0.380 0.874
Ru 0.306 0.613 0.621
O 0.023 0.404 0.736
O 0.975 0.600 0.982
O 0.631 0.601 0.770
O 0.370 0.398 0.511
O 0.168 0.999 0.504
O 0.835 0.999 0.750
O 0.427 0.221 0.756
O 0.584 0.782 0.506
O 0.200 0.790 0.747
O 0.806 0.221 0.994
Energy 9.84 meV per atom.

O7: a 4.473, b 7.676, c 9.317, α 107.5, β 89.5, γ 89.9
Ru 0.758 0.805 0.964
W 0.248 0.166 0.042
Ru 0.246 0.602 0.148
Ru 0.749 0.384 0.846
O 0.535 0.592 0.986
O 0.026 0.389 0.009
O 0.467 0.398 0.187
O 0.968 0.597 0.810
O 0.003 0.995 0.412
O 0.495 0.999 0.084
O 0.500 0.786 0.285
O 0.979 0.216 0.702
O 0.505 0.209 0.896
O 0.020 0.767 0.094
W 0.741 0.836 0.446
Ru 0.248 0.197 0.548
W 0.251 0.627 0.657
Ru 0.751 0.392 0.348
O 0.527 0.607 0.492
O 0.035 0.411 0.516
O 0.458 0.409 0.689
O 0.968 0.600 0.315
O 0.996 0.005 0.923
O 0.502 0.995 0.579
O 0.481 0.782 0.795
O 0.993 0.216 0.213
O 0.518 0.223 0.406
O 0.005 0.784 0.603
Energy 11.16 meV per atom.

O8: a 4.691, b 7.595, c 8.985, α 90.4, β 89.1, γ 108.1
Ru 0.079 0.173 0.126
Ru 0.905 0.810 0.373
W 0.689 0.382 0.370
Ru 0.310 0.618 0.125
O 0.023 0.401 0.235
O 0.979 0.597 0.482
O 0.623 0.594 0.267
O 0.373 0.397 0.014
O 0.171 1.000 1.000
O 0.839 0.002 0.249
O 0.427 0.216 0.259
O 0.588 0.790 0.011
O 0.197 0.790 0.241
O 0.799 0.219 0.495
W 0.085 0.172 0.625
Ru 0.911 0.815 0.881
W 0.689 0.383 0.879
Ru 0.309 0.621 0.627
O 0.016 0.400 0.735
O 0.971 0.597 0.984
O 0.621 0.597 0.771
O 0.384 0.401 0.517
O 0.169 0.012 0.500
O 0.844 0.011 0.751
O 0.420 0.219 0.754
O 0.596 0.790 0.508
O 0.201 0.790 0.744
O 0.787 0.216 0.990
Energy 17.64 meV per atom.

O9: a 6.469, b 6.518, c 7.611, α 77.4, β 76.8, γ 87.4
Ru 0.830 0.066 0.193
W 0.679 0.414 0.831
Ru 0.777 0.524 0.389
Ru 0.719 0.972 0.609
O 0.749 0.221 0.400
O 0.522 0.497 0.599
O 0.926 0.450 0.600
O 0.798 0.822 0.401
O 0.420 0.417 0.002
O 0.833 0.335 0.000
O 0.039 0.549 0.211
O 0.704 0.707 0.782
O 0.653 0.150 0.785
O 0.605 0.599 0.213
W 0.329 0.596 0.174
Ru 0.158 0.925 0.812
Ru 0.278 0.033 0.386
W 0.224 0.469 0.622
O 0.252 0.720 0.400
O 0.024 0.002 0.599
O 0.412 0.952 0.605
O 0.295 0.333 0.400
O 0.925 0.927 0.997
O 0.334 0.829 0.999
O 0.537 0.048 0.215
O 0.201 0.225 0.786
O 0.149 0.638 0.785
O 0.110 0.091 0.215
Energy 22.76 meV per atom.

O10: a 6.495, b 6.504, c 7.579, α 77.1, β 77.0, γ 87.3
W 0.078 0.835 0.176
Ru 0.915 0.178 0.810
Ru 0.030 0.283 0.379
Ru 0.974 0.723 0.617
O 0.046 0.582 0.397
O 0.181 0.207 0.590
O 0.772 0.251 0.590
O 0.009 0.972 0.396
O 0.593 0.579 0.998
O 0.175 0.673 0.012
O 0.859 0.346 0.208
O 0.910 0.900 0.785
O 0.945 0.464 0.787
O 0.289 0.298 0.208
Ru 0.583 0.327 0.176
Ru 0.433 0.664 0.821
W 0.526 0.774 0.387
W 0.464 0.213 0.629
O 0.548 0.069 0.404
O 0.672 0.702 0.599
O 0.286 0.744 0.602
O 0.501 0.474 0.405
O 0.066 0.078 0.013
O 0.659 0.163 0.001
O 0.362 0.848 0.219
O 0.404 0.379 0.791
O 0.455 0.967 0.791
O 0.779 0.789 0.219
Energy 22.87 meV per atom.

O11: a 4.721, b 7.488, c 9.001, α 89.9, β 89.6, γ 71.6
Ru 0.911 0.177 0.000
Ru 0.101 0.823 0.240
W 0.313 0.374 0.249
Ru 0.691 0.619 0.000
O 0.619 0.401 0.113
O 0.386 0.597 0.362
O 0.031 0.598 0.143
O 0.980 0.401 0.887
O 0.170 0.997 0.879
O 0.833 0.997 0.121
O 0.211 0.210 0.134
O 0.784 0.794 0.884
O 0.421 0.794 0.116
O 0.576 0.209 0.367
Ru 0.912 0.176 0.500
Ru 0.076 0.823 0.760
W 0.314 0.374 0.751
W 0.683 0.634 0.500
O 0.619 0.404 0.609
O 0.371 0.598 0.857
O 0.017 0.597 0.638
O 0.976 0.404 0.391
O 0.153 0.003 0.371
O 0.844 0.003 0.629
O 0.215 0.209 0.633
O 0.789 0.794 0.382
O 0.417 0.794 0.618
O 0.579 0.210 0.866
Energy 23.52 meV per atom.

O12: a 4.496, b 7.528, c 9.472, α 109.0, β 90.7, γ 89.4
W 0.248 0.800 0.953
Ru 0.742 0.179 0.557
Ru 0.756 0.614 0.646
Ru 0.254 0.405 0.845
O 0.497 0.613 0.810
O 0.973 0.405 0.687
O 0.526 0.394 0.510
O 0.009 0.610 0.996
O 0.006 0.004 0.588
O 0.496 1.000 0.921
O 0.520 0.790 0.600
O 0.002 0.214 0.892
O 0.486 0.210 0.714
O 0.001 0.783 0.790
Ru 0.254 0.823 0.457
W 0.758 0.178 0.026
Ru 0.747 0.615 0.163
W 0.248 0.369 0.346
O 0.463 0.596 0.317
O 0.973 0.390 0.188
O 0.525 0.403 0.016
O 0.040 0.594 0.481
O 0.005 0.004 0.074
O 0.501 0.999 0.420
O 0.501 0.787 0.105
O 0.020 0.207 0.395
O 0.495 0.216 0.206
O 0.981 0.789 0.298
Energy 25.94 meV per atom.

## Every temperature

Canonical Monte Carlo (mchammer), cooling 16 boxes of 12×6×6 cells with 1728 shared sites, for about 153 kept sweeps at each temperature. Energies are from the lowest ordering in DFT, and ± is the standard error over the boxes. Vibrations are left out. The random limit has 18.01 meV per atom (its height over that ordering's fitted energy varies by ± 3.62 over refits), and an entropy of 0.1890 k per atom, from which the rest is integrated. Its error grows on cooling, and can take it below zero
| T (K) | Energy (meV/atom) | Heat capacity (k per shared site) | Entropy (k/atom) | Free energy (meV/atom) |
| --- | --- | --- | --- | --- |
| 40000 | 17.78 ± 0.01 | 0.000 ± 0.000 | 0.1890 | −633.64 |
| 16000 | 17.37 ± 0.01 | 0.002 ± 0.000 | 0.1888 | −242.91 |
| 9000 | 16.88 ± 0.01 | 0.005 ± 0.000 | 0.1883 | −129.14 |
| 6000 | 16.30 ± 0.01 | 0.011 ± 0.000 | 0.1873 | −80.57 |
| 4000 | 15.49 ± 0.01 | 0.024 ± 0.001 | 0.1854 | −48.41 |
| 3000 | 14.71 ± 0.01 | 0.041 ± 0.002 | 0.1828 | −32.53 |
| 2400 | 14.00 ± 0.01 | 0.059 ± 0.002 | 0.1796 | −23.16 |
| 2000 | 13.27 ± 0.01 | 0.083 ± 0.003 | 0.1758 | −17.02 |
| 1700 | 12.56 ± 0.01 | 0.123 ± 0.005 | 0.1713 | −12.53 |
| 1450 | 11.78 ± 0.01 | 0.140 ± 0.005 | 0.1655 | −8.90 |
| 1200 | 10.70 ± 0.01 | 0.203 ± 0.006 | 0.1559 | −5.43 |
| 1050 | 9.84 ± 0.01 | 0.269 ± 0.008 | 0.1471 | −3.47 |
| 1018 | 9.61 ± 0.01 | 0.265 ± 0.008 | 0.1445 | −3.06 |
| 979 | 9.32 ± 0.01 | 0.318 ± 0.011 | 0.1411 | −2.58 |
| 939 | 9.02 ± 0.01 | 0.330 ± 0.009 | 0.1374 | −2.10 |
| 900 | 8.64 ± 0.02 | 0.412 ± 0.020 | 0.1327 | −1.65 |
| 861 | 8.06 ± 0.04 | 0.730 ± 0.072 | 0.1251 | −1.22 |
| 822 | 6.98 ± 0.05 | 1.139 ± 0.073 | 0.1101 | −0.82 |
| 780 | 5.89 ± 0.03 | 0.820 ± 0.043 | 0.0944 | −0.45 |
| 744 | 5.13 ± 0.02 | 0.753 ± 0.028 | 0.0827 | −0.17 |
| 705 | 4.44 ± 0.01 | 0.601 ± 0.028 | 0.0716 | 0.09 |
| 680 | 4.04 ± 0.02 | 0.620 ± 0.035 | 0.0651 | 0.23 |
| 665 | 3.85 ± 0.02 | 0.570 ± 0.030 | 0.0617 | 0.31 |
| 626 | 3.29 ± 0.02 | 0.552 ± 0.038 | 0.0516 | 0.51 |
| 600 | 2.98 ± 0.02 | 0.460 ± 0.026 | 0.0457 | 0.61 |
| 520 | 2.16 ± 0.02 | 0.271 ± 0.027 | 0.0287 | 0.88 |
| 450 | 1.74 ± 0.02 | 0.166 ± 0.018 | 0.0185 | 1.02 |
| 390 | 1.47 ± 0.01 | 0.051 ± 0.004 | 0.0110 | 1.10 |
| 340 | 1.36 ± 0.01 | 0.055 ± 0.010 | 0.0076 | 1.14 |
| 300 | 1.31 ± 0.01 | 0.027 ± 0.004 | 0.0056 | 1.16 |
| 260 | 1.24 ± 0.01 | 0.014 ± 0.003 | 0.0027 | 1.18 |
| 225 | 1.21 ± 0.01 | 0.007 ± 0.003 | 0.0016 | 1.18 |
| 195 | 1.20 ± 0.00 | 0.006 ± 0.003 | 0.0007 | 1.19 |
| 170 | 1.20 ± 0.00 | 0.000 ± 0.000 | 0.0006 | 1.19 |
| 145 | 1.19 ± 0.00 | 0.004 ± 0.004 | 0.0005 | 1.19 |
| 125 | 1.19 ± 0.00 | 0.000 ± 0.000 | 0.0001 | 1.19 |
| 105 | 1.19 ± 0.00 | 0.000 ± 0.000 | 0.0001 | 1.19 |
| 90 | 1.19 ± 0.00 | 0.000 ± 0.000 | 0.0001 | 1.19 |
| 75 | 1.19 ± 0.00 | 0.000 ± 0.000 | 0.0001 | 1.19 |
| 62 | 1.19 ± 0.00 | 0.000 ± 0.000 | 0.0001 | 1.19 |
| 50 | 1.19 ± 0.00 | 0.000 ± 0.000 | 0.0001 | 1.19 |
| 40 | 1.19 ± 0.00 | 0.000 ± 0.000 | 0.0001 | 1.19 |

Order of Ru/W in those boxes. α is the Warren–Cowley parameter of a shell, with its number of neighbours: negative where unlike neighbours are commoner than by chance. The strongest wave's share of the occupations' variance, and the correlation beyond a quarter of the box along each axis (a root mean square), are near 0 without long-range order. Both leave out the order that comes from each element's preference for kinds of site, which the next table has, so they are also 0 in a crystal that is fully ordered in that way
| T (K) | α at 3.14 Å (1) | α at 3.42 Å (1) | α at 3.55 Å (4) | α at 3.63 Å (2) | α at 4.47 Å (2) | Strongest wave | Far along a | Far along b | Far along c |
| --- | --- | --- | --- | --- | --- | --- | --- | --- | --- |
| 40000 | −0.002 | −0.011 | 0.004 | −0.003 | −0.005 | 0.014 | 0.03 | 0.03 | 0.03 |
| 16000 | 0.000 | −0.031 | 0.011 | 0.000 | −0.008 | 0.014 | 0.03 | 0.03 | 0.02 |
| 9000 | 0.003 | −0.058 | 0.014 | 0.008 | −0.015 | 0.014 | 0.03 | 0.03 | 0.03 |
| 6000 | 0.002 | −0.087 | 0.023 | 0.007 | −0.013 | 0.014 | 0.03 | 0.03 | 0.03 |
| 4000 | 0.007 | −0.133 | 0.036 | 0.009 | −0.014 | 0.014 | 0.03 | 0.03 | 0.03 |
| 3000 | 0.007 | −0.176 | 0.050 | 0.009 | −0.015 | 0.015 | 0.03 | 0.03 | 0.03 |
| 2400 | 0.010 | −0.213 | 0.060 | 0.013 | −0.010 | 0.016 | 0.03 | 0.03 | 0.03 |
| 2000 | 0.009 | −0.256 | 0.076 | 0.013 | −0.001 | 0.017 | 0.03 | 0.03 | 0.03 |
| 1700 | 0.013 | −0.298 | 0.089 | 0.016 | 0.010 | 0.017 | 0.03 | 0.03 | 0.03 |
| 1450 | 0.014 | −0.349 | 0.108 | 0.015 | 0.033 | 0.019 | 0.03 | 0.03 | 0.03 |
| 1200 | 0.005 | −0.417 | 0.136 | 0.013 | 0.064 | 0.023 | 0.03 | 0.03 | 0.03 |
| 1050 | −0.005 | −0.472 | 0.160 | 0.011 | 0.097 | 0.028 | 0.04 | 0.04 | 0.04 |
| 1018 | −0.013 | −0.488 | 0.169 | 0.008 | 0.110 | 0.031 | 0.04 | 0.04 | 0.04 |
| 979 | −0.021 | −0.510 | 0.179 | 0.005 | 0.124 | 0.034 | 0.04 | 0.04 | 0.05 |
| 939 | −0.032 | −0.530 | 0.189 | 0.001 | 0.138 | 0.037 | 0.05 | 0.05 | 0.05 |
| 900 | −0.048 | −0.555 | 0.207 | −0.006 | 0.160 | 0.048 | 0.06 | 0.05 | 0.06 |
| 861 | −0.093 | −0.601 | 0.239 | −0.024 | 0.200 | 0.089 | 0.10 | 0.10 | 0.11 |
| 822 | −0.212 | −0.687 | 0.315 | −0.075 | 0.280 | 0.229 | 0.23 | 0.26 | 0.24 |
| 780 | −0.325 | −0.774 | 0.384 | −0.119 | 0.361 | 0.368 | 0.37 | 0.42 | 0.38 |
| 744 | −0.401 | −0.834 | 0.426 | −0.143 | 0.411 | 0.449 | 0.45 | 0.52 | 0.46 |
| 705 | −0.454 | −0.884 | 0.454 | −0.155 | 0.442 | 0.506 | 0.51 | 0.59 | 0.51 |
| 680 | −0.480 | −0.911 | 0.465 | −0.158 | 0.452 | 0.532 | 0.54 | 0.64 | 0.54 |
| 665 | −0.494 | −0.925 | 0.472 | −0.160 | 0.461 | 0.546 | 0.56 | 0.66 | 0.56 |
| 626 | −0.526 | −0.964 | 0.482 | −0.157 | 0.468 | 0.578 | 0.59 | 0.72 | 0.60 |
| 600 | −0.543 | −0.985 | 0.487 | −0.155 | 0.471 | 0.595 | 0.61 | 0.75 | 0.62 |
| 520 | −0.577 | −1.044 | 0.489 | −0.133 | 0.468 | 0.630 | 0.66 | 0.84 | 0.65 |
| 450 | −0.591 | −1.079 | 0.486 | −0.112 | 0.469 | 0.648 | 0.69 | 0.88 | 0.67 |
| 390 | −0.598 | −1.104 | 0.479 | −0.094 | 0.469 | 0.658 | 0.70 | 0.91 | 0.69 |
| 340 | −0.599 | −1.115 | 0.475 | −0.084 | 0.467 | 0.661 | 0.71 | 0.92 | 0.69 |
| 300 | −0.600 | −1.121 | 0.473 | −0.079 | 0.468 | 0.663 | 0.71 | 0.92 | 0.69 |
| 260 | −0.600 | −1.128 | 0.469 | −0.072 | 0.467 | 0.665 | 0.72 | 0.93 | 0.70 |
| 225 | −0.600 | −1.131 | 0.468 | −0.069 | 0.467 | 0.666 | 0.72 | 0.93 | 0.70 |
| 195 | −0.600 | −1.132 | 0.467 | −0.068 | 0.467 | 0.666 | 0.72 | 0.93 | 0.70 |
| 170 | −0.600 | −1.133 | 0.467 | −0.067 | 0.467 | 0.666 | 0.72 | 0.93 | 0.70 |
| 145 | −0.600 | −1.133 | 0.467 | −0.067 | 0.467 | 0.667 | 0.72 | 0.93 | 0.70 |
| 125 | −0.600 | −1.133 | 0.467 | −0.067 | 0.467 | 0.667 | 0.72 | 0.93 | 0.70 |
| 105 | −0.600 | −1.133 | 0.467 | −0.067 | 0.467 | 0.667 | 0.72 | 0.93 | 0.70 |
| 90 | −0.600 | −1.133 | 0.467 | −0.067 | 0.467 | 0.667 | 0.72 | 0.93 | 0.70 |
| 75 | −0.600 | −1.133 | 0.467 | −0.067 | 0.467 | 0.667 | 0.72 | 0.93 | 0.70 |
| 62 | −0.600 | −1.133 | 0.467 | −0.067 | 0.467 | 0.667 | 0.72 | 0.93 | 0.70 |
| 50 | −0.600 | −1.133 | 0.467 | −0.067 | 0.467 | 0.667 | 0.72 | 0.93 | 0.70 |
| 40 | −0.600 | −1.133 | 0.467 | −0.067 | 0.467 | 0.667 | 0.72 | 0.93 | 0.70 |

The three sizes side by side, as 4×4×4 / 6×6×4 / 12×6×6 cells, with about 2667 / 1198 / 153 kept sweeps at each temperature. A larger box whose energy stays above a smaller one's may have fallen out of equilibrium, and its entropy is then too high
| T (K) | Energy (meV/atom) | Heat capacity (k per shared site) | Strongest wave of Ru/W |
| --- | --- | --- | --- |
| 40000 | 17.66 / 17.75 / 17.78 | 0.00 / 0.00 / 0.00 | 0.07 / 0.04 / 0.01 |
| 16000 | 17.28 / 17.35 / 17.37 | 0.00 / 0.00 / 0.00 | 0.07 / 0.04 / 0.01 |
| 9000 | 16.77 / 16.83 / 16.88 | 0.01 / 0.01 / 0.01 | 0.07 / 0.04 / 0.01 |
| 6000 | 16.21 / 16.25 / 16.30 | 0.01 / 0.01 / 0.01 | 0.07 / 0.04 / 0.01 |
| 4000 | 15.40 / 15.47 / 15.49 | 0.02 / 0.02 / 0.02 | 0.07 / 0.04 / 0.01 |
| 3000 | 14.63 / 14.72 / 14.71 | 0.04 / 0.04 / 0.04 | 0.08 / 0.04 / 0.01 |
| 2400 | 13.87 / 13.96 / 14.00 | 0.06 / 0.06 / 0.06 | 0.08 / 0.04 / 0.02 |
| 2000 | 13.11 / 13.24 / 13.27 | 0.09 / 0.08 / 0.08 | 0.08 / 0.04 / 0.02 |
| 1700 | 12.38 / 12.53 / 12.56 | 0.12 / 0.12 / 0.12 | 0.08 / 0.04 / 0.02 |
| 1450 | 11.54 / 11.72 / 11.78 | 0.16 / 0.15 / 0.14 | 0.09 / 0.05 / 0.02 |
| 1200 | 10.41 / 10.65 / 10.70 | 0.23 / 0.21 / 0.20 | 0.10 / 0.05 / 0.02 |
| 1050 | 9.47 / 9.75 / 9.84 | 0.30 / 0.27 / 0.27 | 0.12 / 0.07 / 0.03 |
| 1018 | 9.20 / 9.51 / 9.61 | 0.31 / 0.30 / 0.27 | 0.13 / 0.07 / 0.03 |
| 979 | 8.85 / 9.22 / 9.32 | 0.38 / 0.34 / 0.32 | 0.14 / 0.08 / 0.03 |
| 939 | 8.47 / 8.85 / 9.02 | 0.44 / 0.40 / 0.33 | 0.15 / 0.09 / 0.04 |
| 900 | 7.97 / 8.41 / 8.64 | 0.56 / 0.53 / 0.41 | 0.18 / 0.11 / 0.05 |
| 861 | 7.48 / 7.79 / 8.06 | 0.69 / 0.75 / 0.73 | 0.21 / 0.15 / 0.09 |
| 822 | 6.62 / 6.92 / 6.98 | 0.91 / 1.05 / 1.14 | 0.28 / 0.24 / 0.23 |
| 780 | 5.74 / 5.78 / 5.89 | 0.96 / 0.95 / 0.82 | 0.36 / 0.37 / 0.37 |
| 744 | 4.87 / 5.02 / 5.13 | 0.78 / 0.78 / 0.75 | 0.45 / 0.45 / 0.45 |
| 705 | 4.15 / 4.34 / 4.44 | 0.63 / 0.66 / 0.60 | 0.51 / 0.51 / 0.51 |
| 680 | 3.78 / 3.95 / 4.04 | 0.58 / 0.58 / 0.62 | 0.54 / 0.54 / 0.53 |
| 665 | 3.55 / 3.72 / 3.85 | 0.51 / 0.58 / 0.57 | 0.56 / 0.55 / 0.55 |
| 626 | 3.10 / 3.23 / 3.29 | 0.46 / 0.50 / 0.55 | 0.59 / 0.58 / 0.58 |
| 600 | 2.86 / 2.90 / 2.98 | 0.41 / 0.43 / 0.46 | 0.60 / 0.60 / 0.59 |
| 520 | 2.15 / 2.13 / 2.16 | 0.31 / 0.29 / 0.27 | 0.63 / 0.63 / 0.63 |
| 450 | 1.71 / 1.72 / 1.74 | 0.21 / 0.21 / 0.17 | 0.65 / 0.65 / 0.65 |
| 390 | 1.41 / 1.43 / 1.47 | 0.13 / 0.12 / 0.05 | 0.66 / 0.66 / 0.66 |
| 340 | 1.28 / 1.31 / 1.36 | 0.08 / 0.08 / 0.05 | 0.66 / 0.66 / 0.66 |
| 300 | 1.21 / 1.24 / 1.31 | 0.02 / 0.05 / 0.03 | 0.67 / 0.67 / 0.66 |
| 260 | 1.19 / 1.19 / 1.24 | 0.01 / 0.01 / 0.01 | 0.67 / 0.67 / 0.67 |
| 225 | 1.19 / 1.19 / 1.21 | 0.00 / 0.00 / 0.01 | 0.67 / 0.67 / 0.67 |
| 195 | 1.19 / 1.19 / 1.20 | 0.00 / 0.00 / 0.01 | 0.67 / 0.67 / 0.67 |
| 170 | 1.19 / 1.19 / 1.20 | 0.00 / 0.00 / 0.00 | 0.67 / 0.67 / 0.67 |
| 145 | 1.19 / 1.19 / 1.19 | 0.00 / 0.00 / 0.00 | 0.67 / 0.67 / 0.67 |
| 125 | 1.19 / 1.19 / 1.19 | 0.00 / 0.00 / 0.00 | 0.67 / 0.67 / 0.67 |
| 105 | 1.19 / 1.19 / 1.19 | 0.00 / 0.00 / 0.00 | 0.67 / 0.67 / 0.67 |
| 90 | 1.19 / 1.19 / 1.19 | 0.00 / 0.00 / 0.00 | 0.67 / 0.67 / 0.67 |
| 75 | 1.19 / 1.19 / 1.19 | 0.00 / 0.00 / 0.00 | 0.67 / 0.67 / 0.67 |
| 62 | 1.19 / 1.19 / 1.19 | 0.00 / 0.00 / 0.00 | 0.67 / 0.67 / 0.67 |
| 50 | 1.19 / 1.19 / 1.19 | 0.00 / 0.00 / 0.00 | 0.67 / 0.67 / 0.67 |
| 40 | 1.19 / 1.19 / 1.19 | 0.00 / 0.00 / 0.00 | 0.67 / 0.67 / 0.67 |
